# Adsorption by DFT for S1: LuGa2W3

Its self-consistent runs, the preliminary ones and those for corrections included. Energies and band edges depend on the cutoff and k-points, and different programs and functionals share no zero. A gap that is reported also takes in k-points off these meshes
| Program | Functional | Cutoff (eV) | Cell | Å³/atom | k-points | Energy (eV) | Band edges on its mesh (eV) | Pressure (GPa) | Largest force (eV/Å) |
| --- | --- | --- | --- | --- | --- | --- | --- | --- | --- |
| Our DFT code | r2scan+rvv10 | 500 | Lu4W12Ga8 | 17.092 | 10 | −214016.48479 |  | −0.013 | 0.1071 |
| Our DFT code | r2scan+rvv10 | 500 | Lu4W12Ga8 | 17.083 | 33 | −214016.55146 |  | 0.005 | 0.0023 |
| Our DFT code | r2scan+rvv10 | 500 | Lu4W12Ga8 | 17.083 | 72 | −214016.53933 |  | −0.001 | 0.0530 |
| Our DFT code | r2scan+rvv10 | 500 | Lu8W24Ga16 | 42.352 | 10 | −428002.28034 |  | −1.723 | 0.0220 |
| Our DFT code | r2scan+rvv10 | 500 | Lu8W24Ga16H1 | 41.488 | 4 | −428019.47823 |  | −1.736 | 0.3034 |
| Our DFT code | r2scan+rvv10 | 500 | Lu8W24Ga16H1 | 41.488 | 4 | −428019.17094 |  | −1.745 | 0.2413 |
| Our DFT code | r2scan+rvv10 | 500 | Lu8W24Ga16H1 | 41.488 | 4 | −428019.04101 |  | −1.676 | 0.5086 |
| Our DFT code | r2scan+rvv10 | 500 | Lu8W24Ga16H1 | 41.488 | 4 | −428018.94305 |  | −1.680 | 0.5395 |
| Our DFT code | r2scan+rvv10 | 500 | Lu8W24Ga16H1 | 41.488 | 4 | −428018.83678 |  | −1.684 | 0.4134 |
| Our DFT code | r2scan+rvv10 | 500 | Lu8W24Ga16H1 | 41.488 | 6 | −428019.46453 |  | −1.742 | 0.0659 |
| Our DFT code | r2scan+rvv10 | 500 | Lu8W24Ga16H1 | 41.488 | 6 | −428019.13753 |  | −1.763 | 0.0966 |
| Our DFT code | r2scan+rvv10 | 500 | Lu8W24Ga16H1 | 41.488 | 11 | −428019.45795 |  | −1.739 | 0.0709 |
| Our DFT code | r2scan+rvv10 | 500 | Lu8W24Ga16 | 42.352 | 11 | −428002.23196 |  | −1.721 | 0.0305 |
| Our DFT code | r2scan+rvv10 | 500 | Lu8W24Ga16O1 | 41.488 | 4 | −428573.83930 |  | −1.640 | 0.4388 |
| Our DFT code | r2scan+rvv10 | 500 | Lu8W24Ga16O1 | 41.488 | 6 | −428573.84892 |  | −1.643 | 0.2620 |
| Our DFT code | r2scan+rvv10 | 500 | Lu8W24Ga16O1 | 41.488 | 11 | −428573.83387 |  | −1.641 | 0.2620 |
| Our DFT code | r2scan+rvv10 | 500 | H2 | 975.000 | 1 | −31.80139 | −10.7587 0.1264 | 0.000 | 0.0089 |
| Our DFT code | r2scan+rvv10 | 500 | O1H2 | 650.000 | 1 | −599.93122 | −7.5152 −0.2824 | −0.000 | 0.0027 |
